# A set of vacancies for F1-1: Zn3Ga8Co

Its self-consistent runs, the preliminary ones and those for corrections included. Energies and band edges depend on the cutoff and k-points, and different programs and functionals share no zero
| Program | Functional | Cutoff (eV) | Cell | Å³/atom | k-points | Energy (eV) | Pressure (GPa) | Largest force (eV/Å) |
| --- | --- | --- | --- | --- | --- | --- | --- | --- |
| Our DFT code | r2scan+rvv10 | 500 | Co1Zn3Ga8 | 15.777 | 12 | −45417.47235 | −0.017 | 0.0802 |
| Our DFT code | r2scan+rvv10 | 500 | Co1Zn3Ga8 | 15.728 | 27 | −45417.56017 | −0.004 | 0.0006 |
| Our DFT code | r2scan+rvv10 | 500 | Co1Zn3Ga8 | 15.728 | 59 | −45417.54694 | 0.011 | 0.0216 |
| Our DFT code | r2scan+rvv10 | 500 | Co1Zn3Ga8 | 15.741 | 59 | −45417.54830 | 0.009 | 0.0091 |
| Our DFT code | r2scan+rvv10 | 500 | Co4Zn15Ga40 | 16.008 | 6 | −221956.06569 | −0.098 | 0.0116 |
| Our DFT code | r2scan+rvv10 (spin) | 500 | Co4Zn15Ga40 | 16.008 | 6 | −221956.06569 | −0.098 | 0.0116 |
| Our DFT code | r2scan+rvv10 | 500 | Co1Zn3Ga8 | 15.741 | 130 | −45417.54261 | 0.009 | 0.0249 |
| Our DFT code | r2scan+rvv10 | 500 | Co1Zn3Ga8 | 15.741 | 30 | −45417.51531 |  |  |
| Our DFT code | r2scan+rvv10 | 500 | Co1Zn3Ga8 | 15.741 | 24 | −45417.60579 | −0.003 | 0.0653 |
| Our DFT code | r2scan+rvv10 | 500 | Co4Zn15Ga40 | 16.008 | 31 | −221955.71039 | −0.060 | 0.0526 |
| Our DFT code | r2scan+rvv10 | 500 | Co5Zn15Ga40 | 15.741 | 6 | −227088.04309 | 0.015 | 0.0077 |
| Our DFT code | r2scan+rvv10 | 500 | Co5Zn14Ga40 | 16.008 | 6 | −223763.03585 | −0.658 | 0.0063 |
| Our DFT code | r2scan+rvv10 (spin) | 500 | Co5Zn14Ga40 | 16.008 | 6 | −223763.03585 | −0.658 | 0.0063 |
| Our DFT code | r2scan+rvv10 | 500 | Co5Zn14Ga40 | 16.008 | 6 | −223762.87686 | −0.922 | 0.0092 |
| Our DFT code | r2scan+rvv10 (spin) | 500 | Co5Zn14Ga40 | 16.008 | 6 | −223762.87686 | −0.922 | 0.0092 |
| Our DFT code | r2scan+rvv10 | 500 | Co5Zn14Ga40 | 16.008 | 31 | −223762.80825 | −0.708 | 0.0558 |
| Our DFT code | r2scan+rvv10 | 500 | Co5Zn15Ga40 | 15.741 | 6 | −227088.04285 | 0.015 | 0.0191 |
| Our DFT code | r2scan+rvv10 | 500 | Co5Zn15Ga39 | 16.008 | 14 | −223298.18052 | −0.751 | 0.0063 |
| Our DFT code | r2scan+rvv10 (spin) | 500 | Co5Zn15Ga39 | 16.008 | 14 | −223298.18052 | −0.751 | 0.0064 |
| Our DFT code | r2scan+rvv10 | 500 | Co5Zn15Ga39 | 16.008 | 91 | −223297.98683 | −0.825 | 0.0675 |
| Our DFT code | r2scan+rvv10 | 500 | Co5Zn15Ga40 | 15.741 | 14 | −227088.04322 | 0.016 | 0.0076 |

Further known sources of error: forms, sites, paths or phases that the search missed.
